# Phonons of DyBi2Cl9 in DFT: DyZnBi2Cl11

Calculated with VASP (r²SCAN+rVV10) and phonopy.

## The displacements

| Run | Atom | Displacement (Å) | Energy above the undisplaced cell (meV) | Restoring force over displacement (eV/Å²) | Electronic steps |
| --- | --- | --- | --- | --- | --- |
| 1 | Cl 1 | 0.0118 −0.0162 −0.0000 | 1.07 | 5.084 | 9 |
| 2 | Cl 1 | 0.0118 0.0162 −0.0000 | 1.24 | 6.278 | 9 |
| 3 | Cl 1 | 0.0010 0.0000 0.0200 | 0.84 | 3.067 | 9 |
| 4 | Cl 3 | 0.0118 −0.0162 −0.0000 | 1.29 | 5.689 | 9 |
| 5 | Cl 3 | 0.0118 0.0162 −0.0000 | 0.75 | 4.226 | 9 |
| 6 | Cl 3 | 0.0010 0.0000 0.0200 | 0.80 | 3.309 | 9 |
| 7 | Cl 5 | 0.0118 −0.0162 −0.0000 | 0.69 | 3.576 | 9 |
| 8 | Cl 5 | 0.0118 0.0162 −0.0000 | 0.82 | 3.703 | 9 |
| 9 | Cl 5 | 0.0010 0.0000 0.0200 | 1.22 | 4.549 | 9 |
| 10 | Cl 7 | 0.0118 −0.0162 −0.0000 | 0.61 | 3.399 | 9 |
| 11 | Cl 7 | 0.0118 0.0162 −0.0000 | 0.69 | 4.185 | 9 |
| 12 | Cl 7 | 0.0010 0.0000 0.0200 | 0.57 | 4.776 | 9 |
| 13 | Cl 9 | 0.0118 −0.0162 −0.0000 | 0.82 | 3.654 | 9 |
| 14 | Cl 9 | 0.0118 0.0162 −0.0000 | 1.09 | 5.565 | 9 |
| 15 | Cl 9 | 0.0010 0.0000 0.0200 | 1.05 | 4.007 | 9 |
| 16 | Cl 11 | 0.0118 −0.0162 −0.0000 | 0.66 | 4.180 | 9 |
| 17 | Cl 11 | 0.0118 0.0162 −0.0000 | 1.15 | 4.803 | 9 |
| 18 | Cl 11 | 0.0010 0.0000 0.0200 | 0.98 | 4.086 | 9 |
| 19 | Cl 13 | 0.0118 −0.0162 −0.0000 | 0.93 | 4.660 | 9 |
| 20 | Cl 13 | 0.0118 0.0162 −0.0000 | 1.17 | 5.415 | 9 |
| 21 | Cl 13 | 0.0010 0.0000 0.0200 | 0.95 | 3.782 | 9 |
| 22 | Cl 15 | 0.0118 −0.0162 −0.0000 | 1.11 | 5.223 | 9 |
| 23 | Cl 15 | 0.0118 0.0162 −0.0000 | 0.53 | 3.292 | 9 |
| 24 | Cl 15 | 0.0010 0.0000 0.0200 | 0.54 | 3.638 | 9 |
| 25 | Cl 17 | 0.0118 −0.0162 −0.0000 | 0.77 | 3.519 | 9 |
| 26 | Cl 17 | 0.0118 0.0162 −0.0000 | 0.67 | 2.797 | 9 |
| 27 | Cl 17 | 0.0010 0.0000 0.0200 | 1.00 | 4.497 | 9 |
| 28 | Cl 19 | 0.0118 −0.0162 −0.0000 | 0.51 | 3.485 | 9 |
| 29 | Cl 19 | 0.0118 0.0162 −0.0000 | 0.59 | 3.859 | 9 |
| 30 | Cl 19 | 0.0010 0.0000 0.0200 | 0.93 | 5.152 | 9 |
| 31 | Cl 21 | 0.0118 −0.0162 −0.0000 | 0.78 | 3.726 | 9 |
| 32 | Cl 21 | 0.0118 0.0162 −0.0000 | 1.08 | 5.421 | 9 |
| 33 | Cl 21 | 0.0010 0.0000 0.0200 | 0.91 | 3.907 | 9 |
| 34 | Cl 23 | 0.0118 −0.0162 −0.0000 | 1.63 | 6.618 | 9 |
| 35 | Cl 23 | 0.0118 0.0162 −0.0000 | 0.74 | 4.449 | 9 |
| 36 | Cl 23 | 0.0010 0.0000 0.0200 | 0.36 | 2.758 | 9 |
| 37 | Cl 25 | 0.0118 −0.0162 −0.0000 | 1.16 | 5.828 | 9 |
| 38 | Cl 25 | 0.0118 0.0162 −0.0000 | 0.70 | 3.472 | 9 |
| 39 | Cl 25 | 0.0010 0.0000 0.0200 | 0.90 | 3.879 | 9 |
| 40 | Cl 27 | 0.0118 −0.0162 −0.0000 | 1.33 | 6.079 | 9 |
| 41 | Cl 27 | 0.0118 0.0162 −0.0000 | 0.77 | 4.375 | 9 |
| 42 | Cl 27 | 0.0010 0.0000 0.0200 | 0.87 | 4.306 | 9 |
| 43 | Cl 29 | 0.0118 −0.0162 −0.0000 | 0.89 | 4.110 | 9 |
| 44 | Cl 29 | 0.0118 0.0162 −0.0000 | 0.70 | 3.774 | 9 |
| 45 | Cl 29 | 0.0010 0.0000 0.0200 | 1.14 | 5.035 | 9 |
| 46 | Cl 31 | 0.0118 −0.0162 −0.0000 | 0.72 | 4.063 | 9 |
| 47 | Cl 31 | 0.0118 0.0162 −0.0000 | 0.53 | 3.561 | 9 |
| 48 | Cl 31 | 0.0010 0.0000 0.0200 | 0.57 | 4.963 | 9 |
| 49 | Cl 33 | 0.0118 −0.0162 −0.0000 | 1.22 | 6.138 | 9 |
| 50 | Cl 33 | 0.0118 0.0162 −0.0000 | 0.87 | 4.759 | 9 |
| 51 | Cl 33 | 0.0010 0.0000 0.0200 | 0.94 | 3.776 | 10 |
| 52 | Cl 35 | 0.0118 −0.0162 −0.0000 | 0.84 | 4.405 | 9 |
| 53 | Cl 35 | 0.0118 0.0162 −0.0000 | 1.27 | 5.935 | 9 |
| 54 | Cl 35 | 0.0010 0.0000 0.0200 | 0.77 | 3.694 | 9 |
| 55 | Cl 37 | 0.0118 −0.0162 −0.0000 | 1.09 | 5.398 | 9 |
| 56 | Cl 37 | 0.0118 0.0162 −0.0000 | 0.86 | 3.774 | 9 |
| 57 | Cl 37 | 0.0010 0.0000 0.0200 | 1.04 | 4.045 | 9 |
| 58 | Cl 39 | 0.0118 −0.0162 −0.0000 | 1.27 | 5.442 | 9 |
| 59 | Cl 39 | 0.0118 0.0162 −0.0000 | 0.83 | 4.476 | 9 |
| 60 | Cl 39 | 0.0010 0.0000 0.0200 | 1.01 | 4.165 | 9 |
| 61 | Cl 41 | 0.0118 −0.0162 −0.0000 | 0.84 | 3.761 | 9 |
| 62 | Cl 41 | 0.0118 0.0162 −0.0000 | 0.89 | 4.040 | 9 |
| 63 | Cl 41 | 0.0010 0.0000 0.0200 | 0.91 | 5.491 | 9 |
| 64 | Cl 43 | 0.0118 −0.0162 −0.0000 | 0.72 | 4.052 | 9 |
| 65 | Cl 43 | 0.0118 0.0162 −0.0000 | 0.63 | 3.376 | 9 |
| 66 | Cl 43 | 0.0010 0.0000 0.0200 | 0.67 | 4.801 | 9 |
| 67 | Cl 45 | 0.0118 −0.0162 −0.0000 | 0.94 | 5.481 | 9 |
| 68 | Cl 45 | 0.0118 0.0162 −0.0000 | 1.04 | 5.110 | 9 |
| 69 | Cl 45 | 0.0010 0.0000 0.0200 | 0.80 | 3.050 | 9 |
| 70 | Cl 47 | 0.0118 −0.0162 −0.0000 | 0.83 | 4.348 | 9 |
| 71 | Cl 47 | 0.0118 0.0162 −0.0000 | 1.29 | 6.174 | 9 |
| 72 | Cl 47 | 0.0010 0.0000 0.0200 | 1.00 | 4.177 | 9 |
| 73 | Cl 49 | 0.0118 −0.0162 −0.0000 | 1.04 | 5.130 | 9 |
| 74 | Cl 49 | 0.0118 0.0162 −0.0000 | 0.80 | 3.090 | 9 |
| 75 | Cl 49 | 0.0010 0.0000 0.0200 | 0.89 | 3.637 | 9 |
| 76 | Cl 51 | 0.0118 −0.0162 −0.0000 | 0.69 | 4.261 | 9 |
| 77 | Cl 51 | 0.0118 0.0162 −0.0000 | 1.75 | 6.756 | 9 |
| 78 | Cl 51 | 0.0010 0.0000 0.0200 | 0.33 | 2.817 | 9 |
| 79 | Cl 53 | 0.0118 −0.0162 −0.0000 | 0.78 | 2.960 | 10 |
| 80 | Cl 53 | 0.0118 0.0162 −0.0000 | 0.94 | 3.687 | 9 |
| 81 | Cl 53 | 0.0010 0.0000 0.0200 | 1.25 | 4.503 | 9 |
| 82 | Cl 55 | 0.0118 −0.0162 −0.0000 | 0.56 | 3.818 | 9 |
| 83 | Cl 55 | 0.0118 0.0162 −0.0000 | 0.55 | 2.855 | 9 |
| 84 | Cl 55 | 0.0010 0.0000 0.0200 | 0.43 | 4.304 | 9 |
| 85 | Cl 57 | 0.0118 −0.0162 −0.0000 | 1.23 | 6.971 | 9 |
| 86 | Cl 57 | 0.0118 0.0162 −0.0000 | 0.70 | 4.079 | 9 |
| 87 | Cl 57 | 0.0010 0.0000 0.0200 | 0.68 | 2.492 | 9 |
| 88 | Cl 59 | 0.0118 −0.0162 −0.0000 | 0.47 | 3.299 | 9 |
| 89 | Cl 59 | 0.0118 0.0162 −0.0000 | 1.11 | 5.383 | 9 |
| 90 | Cl 59 | 0.0010 0.0000 0.0200 | 0.42 | 3.361 | 9 |
| 91 | Cl 61 | 0.0118 −0.0162 −0.0000 | 1.22 | 6.131 | 9 |
| 92 | Cl 61 | 0.0118 0.0162 −0.0000 | 0.89 | 4.582 | 9 |
| 93 | Cl 61 | 0.0010 0.0000 0.0200 | 0.86 | 4.491 | 9 |
| 94 | Cl 63 | 0.0118 −0.0162 −0.0000 | 0.77 | 4.337 | 9 |
| 95 | Cl 63 | 0.0118 0.0162 −0.0000 | 1.61 | 7.306 | 9 |
| 96 | Cl 63 | 0.0010 0.0000 0.0200 | 0.20 | 2.537 | 9 |
| 97 | Cl 65 | 0.0118 −0.0162 −0.0000 | 0.56 | 2.808 | 9 |
| 98 | Cl 65 | 0.0118 0.0162 −0.0000 | 0.83 | 3.737 | 9 |
| 99 | Cl 65 | 0.0010 0.0000 0.0200 | 1.16 | 4.314 | 9 |
| 100 | Cl 67 | 0.0118 −0.0162 −0.0000 | 0.88 | 4.312 | 9 |
| 101 | Cl 67 | 0.0118 0.0162 −0.0000 | 0.98 | 4.259 | 9 |
| 102 | Cl 67 | 0.0010 0.0000 0.0200 | 0.88 | 5.437 | 9 |
| 103 | Cl 69 | 0.0118 −0.0162 −0.0000 | 0.93 | 4.560 | 9 |
| 104 | Cl 69 | 0.0118 0.0162 −0.0000 | 1.24 | 6.271 | 9 |
| 105 | Cl 69 | 0.0010 0.0000 0.0200 | 0.87 | 4.394 | 9 |
| 106 | Cl 71 | 0.0118 −0.0162 −0.0000 | 0.55 | 3.229 | 10 |
| 107 | Cl 71 | 0.0118 0.0162 −0.0000 | 1.19 | 5.558 | 9 |
| 108 | Cl 71 | 0.0010 0.0000 0.0200 | 0.59 | 3.701 | 9 |
| 109 | Dy 73 | 0.0118 −0.0162 −0.0000 | 1.31 | 6.484 | 9 |
| 110 | Dy 73 | 0.0118 0.0162 −0.0000 | 1.34 | 6.728 | 9 |
| 111 | Dy 73 | 0.0010 0.0000 0.0200 | 1.91 | 10.306 | 9 |
| 112 | Dy 75 | 0.0118 −0.0162 −0.0000 | 1.39 | 6.695 | 9 |
| 113 | Dy 75 | 0.0118 0.0162 −0.0000 | 1.29 | 6.761 | 9 |
| 114 | Dy 75 | 0.0010 0.0000 0.0200 | 1.98 | 11.423 | 9 |
| 115 | Dy 77 | 0.0118 −0.0162 −0.0000 | 1.29 | 6.816 | 9 |
| 116 | Dy 77 | 0.0118 0.0162 −0.0000 | 1.36 | 6.751 | 9 |
| 117 | Dy 77 | 0.0010 0.0000 0.0200 | 2.33 | 11.203 | 9 |
| 118 | Dy 79 | 0.0118 −0.0162 −0.0000 | 1.32 | 6.724 | 10 |
| 119 | Dy 79 | 0.0118 0.0162 −0.0000 | 1.39 | 6.820 | 9 |
| 120 | Dy 79 | 0.0010 0.0000 0.0200 | 2.36 | 11.539 | 9 |
| 121 | Bi 81 | 0.0118 −0.0162 −0.0000 | 0.94 | 5.369 | 9 |
| 122 | Bi 81 | 0.0118 0.0162 −0.0000 | 1.25 | 5.717 | 9 |
| 123 | Bi 81 | 0.0010 0.0000 0.0200 | 1.58 | 8.418 | 9 |
| 124 | Bi 83 | 0.0118 −0.0162 −0.0000 | 0.90 | 6.120 | 9 |
| 125 | Bi 83 | 0.0118 0.0162 −0.0000 | 1.51 | 5.676 | 9 |
| 126 | Bi 83 | 0.0010 0.0000 0.0200 | 1.76 | 8.770 | 9 |
| 127 | Bi 85 | 0.0118 −0.0162 −0.0000 | 0.79 | 5.182 | 9 |
| 128 | Bi 85 | 0.0118 0.0162 −0.0000 | 1.04 | 5.259 | 9 |
| 129 | Bi 85 | 0.0010 0.0000 0.0200 | 1.66 | 8.794 | 9 |
| 130 | Bi 87 | 0.0118 −0.0162 −0.0000 | 1.28 | 5.655 | 9 |
| 131 | Bi 87 | 0.0118 0.0162 −0.0000 | 0.82 | 5.281 | 9 |
| 132 | Bi 87 | 0.0010 0.0000 0.0200 | 1.64 | 8.451 | 10 |
| 133 | Bi 89 | 0.0118 −0.0162 −0.0000 | 1.08 | 5.097 | 9 |
| 134 | Bi 89 | 0.0118 0.0162 −0.0000 | 0.71 | 5.091 | 9 |
| 135 | Bi 89 | 0.0010 0.0000 0.0200 | 1.79 | 8.721 | 9 |
| 136 | Bi 91 | 0.0118 −0.0162 −0.0000 | 1.47 | 5.576 | 10 |
| 137 | Bi 91 | 0.0118 0.0162 −0.0000 | 0.86 | 6.042 | 9 |
| 138 | Bi 91 | 0.0010 0.0000 0.0200 | 1.81 | 8.270 | 9 |
| 139 | Bi 93 | 0.0118 −0.0162 −0.0000 | 1.68 | 6.862 | 9 |
| 140 | Bi 93 | 0.0118 0.0162 −0.0000 | 0.88 | 5.533 | 9 |
| 141 | Bi 93 | 0.0010 0.0000 0.0200 | 1.49 | 7.954 | 9 |
| 142 | Bi 95 | 0.0118 −0.0162 −0.0000 | 1.31 | 5.659 | 9 |
| 143 | Bi 95 | 0.0118 0.0162 −0.0000 | 1.25 | 6.444 | 9 |
| 144 | Bi 95 | 0.0010 0.0000 0.0200 | 1.80 | 8.447 | 9 |
| 145 | Cl 1 | −0.0118 0.0162 0.0000 | 1.00 | 5.289 | 9 |
| 146 | Cl 1 | −0.0118 −0.0162 0.0000 | 1.34 | 6.589 | 10 |
| 147 | Cl 1 | −0.0010 −0.0000 −0.0200 | 0.37 | 2.985 | 9 |
| 148 | Cl 3 | −0.0118 0.0162 0.0000 | 0.94 | 5.433 | 9 |
| 149 | Cl 3 | −0.0118 −0.0162 0.0000 | 0.90 | 4.005 | 9 |
| 150 | Cl 3 | −0.0010 −0.0000 −0.0200 | 0.52 | 3.282 | 9 |
| 151 | Cl 5 | −0.0118 0.0162 0.0000 | 0.72 | 3.490 | 9 |
| 152 | Cl 5 | −0.0118 −0.0162 0.0000 | 0.69 | 3.840 | 9 |
| 153 | Cl 5 | −0.0010 −0.0000 −0.0200 | 0.57 | 4.346 | 10 |
| 154 | Cl 7 | −0.0118 0.0162 0.0000 | 0.74 | 3.380 | 9 |
| 155 | Cl 7 | −0.0118 −0.0162 0.0000 | 0.98 | 4.144 | 9 |
| 156 | Cl 7 | −0.0010 −0.0000 −0.0200 | 1.37 | 4.948 | 9 |
| 157 | Cl 9 | −0.0118 0.0162 0.0000 | 0.63 | 3.589 | 9 |
| 158 | Cl 9 | −0.0118 −0.0162 0.0000 | 1.17 | 5.738 | 9 |
| 159 | Cl 9 | −0.0010 −0.0000 −0.0200 | 0.54 | 3.903 | 9 |
| 160 | Cl 11 | −0.0118 0.0162 0.0000 | 1.00 | 4.128 | 9 |
| 161 | Cl 11 | −0.0118 −0.0162 0.0000 | 0.77 | 4.787 | 9 |
| 162 | Cl 11 | −0.0010 −0.0000 −0.0200 | 0.68 | 4.234 | 9 |
| 163 | Cl 13 | −0.0118 0.0162 0.0000 | 0.96 | 4.772 | 9 |
| 164 | Cl 13 | −0.0118 −0.0162 0.0000 | 1.05 | 5.650 | 9 |
| 165 | Cl 13 | −0.0010 −0.0000 −0.0200 | 0.54 | 3.662 | 9 |
| 166 | Cl 15 | −0.0118 0.0162 0.0000 | 0.95 | 5.105 | 9 |
| 167 | Cl 15 | −0.0118 −0.0162 0.0000 | 0.75 | 3.140 | 10 |
| 168 | Cl 15 | −0.0010 −0.0000 −0.0200 | 0.94 | 3.764 | 9 |
| 169 | Cl 17 | −0.0118 0.0162 0.0000 | 0.62 | 3.482 | 9 |
| 170 | Cl 17 | −0.0118 −0.0162 0.0000 | 0.45 | 2.862 | 9 |
| 171 | Cl 17 | −0.0010 −0.0000 −0.0200 | 0.77 | 4.364 | 9 |
| 172 | Cl 19 | −0.0118 0.0162 0.0000 | 0.87 | 3.449 | 9 |
| 173 | Cl 19 | −0.0118 −0.0162 0.0000 | 0.97 | 3.916 | 9 |
| 174 | Cl 19 | −0.0010 −0.0000 −0.0200 | 1.17 | 5.362 | 9 |
| 175 | Cl 21 | −0.0118 0.0162 0.0000 | 0.69 | 3.701 | 10 |
| 176 | Cl 21 | −0.0118 −0.0162 0.0000 | 1.12 | 5.618 | 9 |
| 177 | Cl 21 | −0.0010 −0.0000 −0.0200 | 0.61 | 3.746 | 9 |
| 178 | Cl 23 | −0.0118 0.0162 0.0000 | 0.98 | 6.412 | 9 |
| 179 | Cl 23 | −0.0118 −0.0162 0.0000 | 1.00 | 4.252 | 9 |
| 180 | Cl 23 | −0.0010 −0.0000 −0.0200 | 0.76 | 2.825 | 9 |
| 181 | Cl 25 | −0.0118 0.0162 0.0000 | 1.20 | 5.967 | 9 |
| 182 | Cl 25 | −0.0118 −0.0162 0.0000 | 0.68 | 3.455 | 9 |
| 183 | Cl 25 | −0.0010 −0.0000 −0.0200 | 0.63 | 3.784 | 9 |
| 184 | Cl 27 | −0.0118 0.0162 0.0000 | 1.07 | 5.937 | 9 |
| 185 | Cl 27 | −0.0118 −0.0162 0.0000 | 0.94 | 4.225 | 9 |
| 186 | Cl 27 | −0.0010 −0.0000 −0.0200 | 0.87 | 4.413 | 9 |
| 187 | Cl 29 | −0.0118 0.0162 0.0000 | 0.78 | 4.238 | 9 |
| 188 | Cl 29 | −0.0118 −0.0162 0.0000 | 0.80 | 3.764 | 9 |
| 189 | Cl 29 | −0.0010 −0.0000 −0.0200 | 0.83 | 4.833 | 9 |
| 190 | Cl 31 | −0.0118 0.0162 0.0000 | 0.88 | 3.939 | 9 |
| 191 | Cl 31 | −0.0118 −0.0162 0.0000 | 0.90 | 3.594 | 9 |
| 192 | Cl 31 | −0.0010 −0.0000 −0.0200 | 1.46 | 5.202 | 9 |
| 193 | Cl 33 | −0.0118 0.0162 0.0000 | 1.28 | 6.347 | 9 |
| 194 | Cl 33 | −0.0118 −0.0162 0.0000 | 1.03 | 4.743 | 9 |
| 195 | Cl 33 | −0.0010 −0.0000 −0.0200 | 0.56 | 3.677 | 9 |
| 196 | Cl 35 | −0.0118 0.0162 0.0000 | 0.92 | 4.398 | 9 |
| 197 | Cl 35 | −0.0118 −0.0162 0.0000 | 1.07 | 5.793 | 9 |
| 198 | Cl 35 | −0.0010 −0.0000 −0.0200 | 0.70 | 3.697 | 9 |
| 199 | Cl 37 | −0.0118 0.0162 0.0000 | 1.11 | 5.655 | 9 |
| 200 | Cl 37 | −0.0118 −0.0162 0.0000 | 0.65 | 3.754 | 9 |
| 201 | Cl 37 | −0.0010 −0.0000 −0.0200 | 0.54 | 3.891 | 9 |
| 202 | Cl 39 | −0.0118 0.0162 0.0000 | 0.90 | 5.398 | 10 |
| 203 | Cl 39 | −0.0118 −0.0162 0.0000 | 0.95 | 4.363 | 9 |
| 204 | Cl 39 | −0.0010 −0.0000 −0.0200 | 0.69 | 4.340 | 9 |
| 205 | Cl 41 | −0.0118 0.0162 0.0000 | 0.69 | 3.911 | 9 |
| 206 | Cl 41 | −0.0118 −0.0162 0.0000 | 0.72 | 3.969 | 9 |
| 207 | Cl 41 | −0.0010 −0.0000 −0.0200 | 1.24 | 5.275 | 9 |
| 208 | Cl 43 | −0.0118 0.0162 0.0000 | 0.92 | 4.094 | 9 |
| 209 | Cl 43 | −0.0118 −0.0162 0.0000 | 0.71 | 3.361 | 9 |
| 210 | Cl 43 | −0.0010 −0.0000 −0.0200 | 1.29 | 5.020 | 9 |
| 211 | Cl 45 | −0.0118 0.0162 0.0000 | 1.27 | 5.576 | 9 |
| 212 | Cl 45 | −0.0118 −0.0162 0.0000 | 1.02 | 5.251 | 9 |
| 213 | Cl 45 | −0.0010 −0.0000 −0.0200 | 0.41 | 3.039 | 9 |
| 214 | Cl 47 | −0.0118 0.0162 0.0000 | 0.90 | 4.310 | 9 |
| 215 | Cl 47 | −0.0118 −0.0162 0.0000 | 1.14 | 5.943 | 9 |
| 216 | Cl 47 | −0.0010 −0.0000 −0.0200 | 0.69 | 4.322 | 9 |
| 217 | Cl 49 | −0.0118 0.0162 0.0000 | 1.07 | 5.345 | 9 |
| 218 | Cl 49 | −0.0118 −0.0162 0.0000 | 0.46 | 3.216 | 9 |
| 219 | Cl 49 | −0.0010 −0.0000 −0.0200 | 0.55 | 3.549 | 9 |
| 220 | Cl 51 | −0.0118 0.0162 0.0000 | 1.00 | 4.139 | 9 |
| 221 | Cl 51 | −0.0118 −0.0162 0.0000 | 0.90 | 6.505 | 9 |
| 222 | Cl 51 | −0.0010 −0.0000 −0.0200 | 0.79 | 2.847 | 9 |
| 223 | Cl 53 | −0.0118 0.0162 0.0000 | 0.39 | 2.920 | 9 |
| 224 | Cl 53 | −0.0118 −0.0162 0.0000 | 0.51 | 3.610 | 9 |
| 225 | Cl 53 | −0.0010 −0.0000 −0.0200 | 0.52 | 4.354 | 9 |
| 226 | Cl 55 | −0.0118 0.0162 0.0000 | 0.94 | 3.771 | 9 |
| 227 | Cl 55 | −0.0118 −0.0162 0.0000 | 0.57 | 2.819 | 9 |
| 228 | Cl 55 | −0.0010 −0.0000 −0.0200 | 1.33 | 4.534 | 9 |
| 229 | Cl 57 | −0.0118 0.0162 0.0000 | 1.64 | 7.384 | 9 |
| 230 | Cl 57 | −0.0118 −0.0162 0.0000 | 0.93 | 4.108 | 9 |
| 231 | Cl 57 | −0.0010 −0.0000 −0.0200 | 0.33 | 2.555 | 9 |
| 232 | Cl 59 | −0.0118 0.0162 0.0000 | 0.85 | 3.220 | 9 |
| 233 | Cl 59 | −0.0118 −0.0162 0.0000 | 1.01 | 5.274 | 9 |
| 234 | Cl 59 | −0.0010 −0.0000 −0.0200 | 0.94 | 3.439 | 9 |
| 235 | Cl 61 | −0.0118 0.0162 0.0000 | 1.29 | 6.415 | 9 |
| 236 | Cl 61 | −0.0118 −0.0162 0.0000 | 0.93 | 4.573 | 9 |
| 237 | Cl 61 | −0.0010 −0.0000 −0.0200 | 0.91 | 4.402 | 9 |
| 238 | Cl 63 | −0.0118 0.0162 0.0000 | 0.93 | 4.187 | 9 |
| 239 | Cl 63 | −0.0118 −0.0162 0.0000 | 1.22 | 6.846 | 9 |
| 240 | Cl 63 | −0.0010 −0.0000 −0.0200 | 0.84 | 2.648 | 9 |
| 241 | Cl 65 | −0.0118 0.0162 0.0000 | 0.55 | 2.821 | 9 |
| 242 | Cl 65 | −0.0118 −0.0162 0.0000 | 0.66 | 3.731 | 9 |
| 243 | Cl 65 | −0.0010 −0.0000 −0.0200 | 0.53 | 4.119 | 9 |
| 244 | Cl 67 | −0.0118 0.0162 0.0000 | 0.81 | 4.158 | 9 |
| 245 | Cl 67 | −0.0118 −0.0162 0.0000 | 0.74 | 4.300 | 9 |
| 246 | Cl 67 | −0.0010 −0.0000 −0.0200 | 1.35 | 5.690 | 9 |
| 247 | Cl 69 | −0.0118 0.0162 0.0000 | 0.94 | 4.753 | 9 |
| 248 | Cl 69 | −0.0118 −0.0162 0.0000 | 1.29 | 6.386 | 9 |
| 249 | Cl 69 | −0.0010 −0.0000 −0.0200 | 0.86 | 4.311 | 10 |
| 250 | Cl 71 | −0.0118 0.0162 0.0000 | 0.71 | 3.079 | 9 |
| 251 | Cl 71 | −0.0118 −0.0162 0.0000 | 1.02 | 5.430 | 9 |
| 252 | Cl 71 | −0.0010 −0.0000 −0.0200 | 0.92 | 3.807 | 9 |
| 253 | Dy 73 | −0.0118 0.0162 0.0000 | 1.27 | 6.453 | 9 |
| 254 | Dy 73 | −0.0118 −0.0162 0.0000 | 1.34 | 6.652 | 9 |
| 255 | Dy 73 | −0.0010 −0.0000 −0.0200 | 2.20 | 10.280 | 9 |
| 256 | Dy 75 | −0.0118 0.0162 0.0000 | 1.26 | 6.623 | 9 |
| 257 | Dy 75 | −0.0118 −0.0162 0.0000 | 1.39 | 6.708 | 9 |
| 258 | Dy 75 | −0.0010 −0.0000 −0.0200 | 2.56 | 11.358 | 9 |
| 259 | Dy 77 | −0.0118 0.0162 0.0000 | 1.42 | 6.774 | 9 |
| 260 | Dy 77 | −0.0118 −0.0162 0.0000 | 1.32 | 6.667 | 9 |
| 261 | Dy 77 | −0.0010 −0.0000 −0.0200 | 2.14 | 11.240 | 9 |
| 262 | Dy 79 | −0.0118 0.0162 0.0000 | 1.39 | 6.837 | 9 |
| 263 | Dy 79 | −0.0118 −0.0162 0.0000 | 1.34 | 6.896 | 9 |
| 264 | Dy 79 | −0.0010 −0.0000 −0.0200 | 2.24 | 11.558 | 9 |
| 265 | Bi 81 | −0.0118 0.0162 0.0000 | 1.25 | 5.644 | 9 |
| 266 | Bi 81 | −0.0118 −0.0162 0.0000 | 0.96 | 5.342 | 10 |
| 267 | Bi 81 | −0.0010 −0.0000 −0.0200 | 1.78 | 8.391 | 9 |
| 268 | Bi 83 | −0.0118 0.0162 0.0000 | 1.59 | 6.391 | 9 |
| 269 | Bi 83 | −0.0118 −0.0162 0.0000 | 0.72 | 5.512 | 9 |
| 270 | Bi 83 | −0.0010 −0.0000 −0.0200 | 1.74 | 8.762 | 10 |
| 271 | Bi 85 | −0.0118 0.0162 0.0000 | 1.29 | 5.227 | 9 |
| 272 | Bi 85 | −0.0118 −0.0162 0.0000 | 1.05 | 5.201 | 9 |
| 273 | Bi 85 | −0.0010 −0.0000 −0.0200 | 1.85 | 8.757 | 9 |
| 274 | Bi 87 | −0.0118 0.0162 0.0000 | 0.94 | 5.479 | 9 |
| 275 | Bi 87 | −0.0118 −0.0162 0.0000 | 1.29 | 5.377 | 9 |
| 276 | Bi 87 | −0.0010 −0.0000 −0.0200 | 1.75 | 8.481 | 9 |
| 277 | Bi 89 | −0.0118 0.0162 0.0000 | 0.97 | 5.146 | 9 |
| 278 | Bi 89 | −0.0118 −0.0162 0.0000 | 1.36 | 5.157 | 9 |
| 279 | Bi 89 | −0.0010 −0.0000 −0.0200 | 1.75 | 8.957 | 9 |
| 280 | Bi 91 | −0.0118 0.0162 0.0000 | 0.72 | 5.399 | 9 |
| 281 | Bi 91 | −0.0118 −0.0162 0.0000 | 1.63 | 6.447 | 9 |
| 282 | Bi 91 | −0.0010 −0.0000 −0.0200 | 1.46 | 8.098 | 9 |
| 283 | Bi 93 | −0.0118 0.0162 0.0000 | 0.96 | 6.449 | 9 |
| 284 | Bi 93 | −0.0118 −0.0162 0.0000 | 1.38 | 5.778 | 9 |
| 285 | Bi 93 | −0.0010 −0.0000 −0.0200 | 1.71 | 8.065 | 9 |
| 286 | Bi 95 | −0.0118 0.0162 0.0000 | 0.95 | 5.655 | 10 |
| 287 | Bi 95 | −0.0118 −0.0162 0.0000 | 1.43 | 6.903 | 10 |
| 288 | Bi 95 | −0.0010 −0.0000 −0.0200 | 1.57 | 8.438 | 9 |

## The run that the report quotes

```
DAV:   3    -0.175637288372E+04    0.60543E-02   -0.80539E-02  1600   0.648E-01    0.199E+00
DAV:   4    -0.175637480855E+04   -0.19248E-02   -0.17228E-02  1448   0.358E-01    0.317E-01
DAV:   5    -0.175637503692E+04   -0.22837E-03   -0.18816E-03  1808   0.132E-01    0.151E-01
DAV:   6    -0.175637512518E+04   -0.88266E-04   -0.60219E-04  1520   0.504E-02    0.401E-02
DAV:   7    -0.175637511628E+04    0.89078E-05   -0.59912E-05  1440   0.250E-02    0.286E-02
DAV:   8    -0.175637511915E+04   -0.28754E-05   -0.46091E-05  1048   0.119E-02    0.115E-02
DAV:   9    -0.175637512086E+04   -0.17102E-05   -0.41497E-06   624   0.754E-03
   1 F= -.17563751E+04 E0= -.17563751E+04  d E =-.858164E-32
```

```
  FREE ENERGIE OF THE ION-ELECTRON SYSTEM (eV)
  ---------------------------------------------------
  free  energy   TOTEN  =     -1756.37512086 eV

  energy  without entropy=    -1756.37512086  energy(sigma->0) =    -1756.37512086
 POSITION                                       TOTAL-FORCE (eV/Angst)
 -----------------------------------------------------------------------------------
      3.26910      2.73416     15.29552        -0.000396      0.002088     -0.009658
      9.50920      2.73441     15.28121        -0.000722      0.002765     -0.009761
      6.55166      1.65837     14.30107        -0.002599      0.008390     -0.004154
      6.54990     -6.92108     14.30180        -0.001990      0.007817     -0.003551
      3.43565      0.02822     13.27766        -0.001196     -0.002837     -0.011090
      9.67575      0.02847     13.26335        -0.001151     -0.002859     -0.011724
      6.45994      4.32156     16.35221         0.009194      0.002824      0.023249
      6.45817     -4.25790     16.35295         0.008717      0.002222      0.022895
      9.49231     -2.72411     15.28731        -0.002192      0.003518     -0.009659
      3.25221     -2.72435     15.30162        -0.001942      0.004119     -0.009757
      6.54280      6.97940     14.29792        -0.000643     -0.012310     -0.004440
      6.54104     -1.60005     14.29866        -0.000963     -0.012617     -0.004616
      4.55828      2.74075     19.19667        -0.001748     -0.008493     -0.008128
     10.79838      2.74099     19.18236        -0.002524     -0.001156     -0.010167
      7.78234     -6.94629     18.01370         0.005355      0.003343      0.016099
      7.78411      1.63317     18.01296         0.000883      0.006880      0.012029
      4.64278      0.04638     16.99097        -0.006801     -0.001443      0.002070
     10.88288      0.04663     16.97666        -0.006873     -0.001456     -0.004102
      7.74241     -4.25063     20.14557         0.013950     -0.001142      0.004650
      7.74417      4.32882     20.14483         0.014043      0.001343      0.004588
     10.79695     -2.68983     19.15684        -0.000968      0.000325     -0.007644
      4.55685     -2.69008     19.17115         0.000323      0.006604     -0.005009
      7.77279     -1.57720     18.01862        -0.008003      0.013856      0.011804
      7.77455      7.00225     18.01789        -0.005643      0.017040      0.014144
      8.33047     -5.80700     11.74690         0.000974     -0.000909     -0.003654
      8.33223      2.77246     11.74617         0.000970     -0.000773     -0.003656
      2.80052      1.63397     21.77005        -0.018237      0.014741     -0.014241
      9.04062      1.63422     21.75574        -0.002618      0.008020     -0.003889
      5.86750      0.02893     20.76405         0.037321      0.003005     -0.054072
     12.10760      0.02918     20.74974         0.001892      0.003647     -0.011603
      5.27277      4.31484     12.69781         0.010582      0.002987      0.024519
      5.27101     -4.26461     12.69854         0.010500      0.002807      0.024491
      8.33967     -2.68274     11.74813         0.004475      0.001614     -0.007379
      8.34143      5.89672     11.74739         0.004415      0.001693     -0.007397
      9.06849     -1.54212     21.74321        -0.003976     -0.005714     -0.006275
      2.82839     -1.54236     21.75752        -0.022484     -0.014268     -0.019552
      5.78699      2.74845      4.08988        -0.003202      0.001770     -0.009438
      5.78522     -5.83101      4.09062        -0.005466     -0.003641     -0.011392
      2.85379      1.59994      3.03347         0.009513     -0.004750     -0.039766
      9.09389      1.60018      3.01916        -0.005157      0.008683     -0.010191
      5.88196      0.02707      2.05218        -0.029140      0.000153     -0.003905
     12.12206      0.02731      2.03787        -0.008239      0.000366      0.005725
      8.97812     -4.27107      5.10745         0.006203     -0.000059      0.017197
      8.97989      4.30838      5.10672         0.006270     -0.003627      0.017284
      5.75801      5.89295      4.07725         0.005400     -0.005177     -0.010050
      5.75625     -2.68650      4.07799         0.007916     -0.012014     -0.008804
      9.05854     -1.57841      3.02629        -0.001307     -0.003479     -0.010474
      2.81844     -1.57866      3.04060         0.013109      0.007788     -0.034263
      7.08447     -5.88223      7.88512        -0.006825     -0.005698     -0.005101
      7.08624      2.69723      7.88438        -0.006675     -0.005068     -0.004923
      4.04836      1.62368      6.79957        -0.009970     -0.015721      0.015721
     10.28846      1.62392      6.78526        -0.010564     -0.019058      0.013097
      0.92936      0.00568      5.75085        -0.018897     -0.000815     -0.013693
      7.16946      0.00592      5.73654        -0.011276     -0.000528     -0.009766
      3.96431      4.29414      8.94426         0.009160     -0.005329      0.025086
      3.96255     -4.28532      8.94499         0.009125     -0.005913      0.024666
      7.10650     -2.67926      7.88052         0.012825     -0.002739     -0.007911
      7.10826      5.90020      7.87979         0.012615     -0.001935     -0.008007
     10.30204     -1.58160      6.80922         0.006867     -0.006813      0.013618
      4.06194     -1.58185      6.82353         0.007161     -0.009320      0.018176
      4.58232      2.76216      0.52176         0.001285     -0.000813     -0.012870
      4.58056     -5.81730      0.52250         0.001514     -0.000530     -0.003369
      5.31286      1.61659     10.59113        -0.002950     -0.008039      0.017598
     11.55296      1.61684     10.57682        -0.003088     -0.008400      0.017486
      2.20067      0.00580      9.58554        -0.003385     -0.002462     -0.011371
      8.44077      0.00605      9.57123        -0.002543     -0.002332     -0.010865
      7.83275     -4.26334      1.49058        -0.009793     -0.002942      0.003429
      7.83452      4.31612      1.48985        -0.009790     -0.003342      0.003480
      4.58938      5.87294      0.54262         0.000476      0.001412     -0.004982
      4.58762     -2.70652      0.54336        -0.000021      0.002004     -0.014405
     11.55983     -1.58692     10.55878         0.000756     -0.005591      0.011110
      5.31973     -1.58716     10.57309         0.000745     -0.005811      0.011448
      7.64472     -4.25755     13.93732         0.000033      0.000853     -0.000350
      7.64649      4.32191     13.93658         0.000104      0.000235     -0.000394
     10.13649     -4.23347     21.34604         0.004933      0.014418      0.023987
     10.13825      4.34598     21.34530         0.005488     -0.008723      0.023132
      3.94814      4.29491      2.72598         0.000514     -0.016654      0.010320
      3.94638     -4.28454      2.72671         0.001627      0.010091      0.010614
      3.47168      0.02449      0.87412         0.031613      0.001334      0.227215
      9.71278      0.02474      0.87978        -0.002474     -0.001802      0.011941
      2.23440      0.25056     15.70604        -0.002897     -0.008751     -0.007065
      8.47450      0.25081     15.69173         0.000143     -0.008801     -0.003044
      8.78087     -4.01215     17.67426        -0.003950     -0.020075     -0.005323
      8.78263      4.56731     17.67353        -0.005050     -0.026096     -0.006095
      3.53121      0.18182     19.46783        -0.014732     -0.003651     -0.044167
      9.77131      0.18207     19.45352         0.013492     -0.007684      0.007333
      7.27000     -0.19787     12.03309         0.001158      0.011934     -0.006751
      1.02990     -0.19811     12.04740         0.001756      0.012060     -0.007008
     11.00071     -0.12151      4.46581         0.015041      0.011449     -0.000459
      4.76061     -0.12176      4.48012        -0.011892      0.014452     -0.048387
      5.05531      4.05423      6.46459        -0.001995      0.019638     -0.016510
      5.05355     -4.52522      6.46532        -0.001013      0.026285     -0.016169
     12.33626     -0.28661      8.21103        -0.004332      0.018541     -0.003224
      6.09616     -0.28685      8.22534        -0.006805      0.018166     -0.006149
      6.34461      4.00916     10.24377        -0.007015      0.008082     -0.014101
      6.34285     -4.57029     10.24451        -0.006321      0.008794     -0.014283
 -----------------------------------------------------------------------------------
    total drift:                                0.005684      0.009852     -0.006851
```

## Frequencies at the wave vectors that the supercell holds, in THz

(0.500, 0.500, 0.000): 0.96 1.07 1.14 1.16 1.19 1.21 1.22 1.23 1.25 1.29 1.32 1.34 1.36 1.39 1.42 1.50 1.52 1.54 1.60 1.66 1.75 1.76 1.83 1.97 2.00 2.08 2.09 2.23 2.48 2.49 2.56 2.59 2.65 2.77 2.80 2.87 2.99 3.07 3.09 3.12 3.14 3.19 3.30 3.31 3.34 3.38 3.45 3.56 3.56 3.63 3.67 3.73 3.74 3.75 3.79 3.82 3.87 3.90 4.00 4.02 4.08 4.10 4.15 4.23 4.29 4.40 4.41 4.54 4.57 4.66 4.69 4.75 4.79 4.81 4.91 4.94 4.97 5.03 5.05 5.09 5.13 5.19 5.21 5.22 5.25 5.39 5.43 5.45 5.47 5.57 5.58 5.63 5.65 5.73 5.74 5.75 5.80 5.92 5.99 6.06 6.10 6.18 6.20 6.24 6.30 6.36 6.39 6.41 6.45 6.47 6.48 6.55 6.58 6.62 6.67 6.70 6.71 6.78 6.83 6.88 6.90 6.94 6.95 6.97 7.00 7.04 7.09 7.12 7.14 7.18 7.21 7.31 7.38 7.46 7.51 7.58 7.69 7.74 7.83 7.91 7.96 8.01 8.07 8.11
